# A comparison of methods: Si3Ge3C10Se2S2N20F20 (part 2 of 2)

The nominal charges in Si3Ge3C10Se2S2N20F20 are Si +4, Ge +4, C +4, Se +4, S +4, N -3 and F -1.

VASP's OUTCAR for polymorph S448, relaxed in r2SCAN+D3(BJ)
  FREE ENERGIE OF THE ION-ELECTRON SYSTEM (eV)
  ---------------------------------------------------
  free  energy   TOTEN  =      -525.76377469 eV
  energy  without entropy=     -525.76377469  energy(sigma->0) =     -525.76377469
 Edisp (eV)   -2.50000
  in kB      -2.59141    -2.51062    -2.70514     0.00422     0.02829     0.05180
  external pressure =       -2.60 kB  Pullay stress =        0.00 kB
 VOLUME and BASIS-vectors are now :
 -----------------------------------------------------------------------------
  energy-cutoff  :      600.00
  volume of cell :     1075.69
      direct lattice vectors                 reciprocal lattice vectors
     9.838931244  0.000049824 -0.001923253     0.101634291 -0.052542740 -0.015504705
     4.617271060  8.931141423  0.000414504     0.000000178  0.111967503  0.003809043
     1.652132217 -0.416432991 12.241046665     0.000015968 -0.000012047  0.081689796
  length of vectors
     9.838931432 10.054077747 12.359052583     0.115458497  0.112032274  0.081689798

VASP's OUTCAR for polymorph S448, relaxed in r2SCAN+D4
  FREE ENERGIE OF THE ION-ELECTRON SYSTEM (eV)
  ---------------------------------------------------
  free  energy   TOTEN  =      -525.71683854 eV
  energy  without entropy=     -525.71683854  energy(sigma->0) =     -525.71683854
  Edisp (eV):   -2.45563
  in kB      -2.65810    -2.49365    -2.54106    -0.01041    -0.00639    -0.08496
  external pressure =       -2.56 kB  Pullay stress =        0.00 kB
 VOLUME and BASIS-vectors are now :
 -----------------------------------------------------------------------------
  energy-cutoff  :      600.00
  volume of cell :     1074.56
      direct lattice vectors                 reciprocal lattice vectors
     9.835845679 -0.010142528 -0.012950734     0.101594198 -0.052616090 -0.015557690
     4.619827270  8.924411838 -0.014141249     0.000120378  0.111995772  0.003713844
     1.662326862 -0.407448276 12.233249009     0.000107692  0.000073762  0.081732256
  length of vectors
     9.835859434 10.049285081 12.352397581     0.115463742  0.112057396  0.081732360

VASP's OUTCAR for polymorph S448, relaxed in r2SCAN+rVV10
  FREE ENERGIE OF THE ION-ELECTRON SYSTEM (eV)
  ---------------------------------------------------
  free  energy   TOTEN  =      -510.47591156 eV
  energy  without entropy=     -510.47591156  energy(sigma->0) =     -510.47591156
  in kB      -2.65524    -2.76595    -2.75217     0.00036    -0.06471    -0.07206
  external pressure =       -2.72 kB  Pullay stress =        0.00 kB
 VOLUME and BASIS-vectors are now :
 -----------------------------------------------------------------------------
  energy-cutoff  :      600.00
  volume of cell :     1041.54
      direct lattice vectors                 reciprocal lattice vectors
     9.742994691 -0.010028866 -0.018448558     0.102552514 -0.053455524 -0.016006533
     4.594397454  8.815842126 -0.005525865     0.000123679  0.113370014  0.003687508
     1.684733074 -0.395933311 12.116204968     0.000156206 -0.000029688  0.082511404
  length of vectors
     9.743017319  9.941206712 12.239179366     0.116750676  0.113430036  0.082511557

VASP's OUTCAR for GeF4, relaxed in r2SCAN+D3(BJ)
  FREE ENERGIE OF THE ION-ELECTRON SYSTEM (eV)
  ---------------------------------------------------
  free  energy   TOTEN  =       -38.99957721 eV
  energy  without entropy=      -38.99957721  energy(sigma->0) =      -38.99957721
 Edisp (eV)   -0.17513
  in kB      -2.52192    -2.52192    -2.52192     0.00000     0.00000     0.00000
  external pressure =       -2.52 kB  Pullay stress =        0.00 kB
 VOLUME and BASIS-vectors are now :
 -----------------------------------------------------------------------------
  energy-cutoff  :      600.00
  volume of cell :       74.96
      direct lattice vectors                 reciprocal lattice vectors
    -2.656209964  2.656209964  2.656209964     0.000000000  0.188238131  0.188238131
     2.656209964 -2.656209964  2.656209964     0.188238131  0.000000000  0.188238131
     2.656209964  2.656209964 -2.656209964     0.188238131  0.188238131  0.000000000
  length of vectors
     4.600690613  4.600690613  4.600690613     0.266208918  0.266208918  0.266208918

VASP's OUTCAR for GeF4, relaxed in r2SCAN+D4
  FREE ENERGIE OF THE ION-ELECTRON SYSTEM (eV)
  ---------------------------------------------------
  free  energy   TOTEN  =       -39.02905141 eV
  energy  without entropy=      -39.02905141  energy(sigma->0) =      -39.02905141
  Edisp (eV):   -0.20263
  in kB      -3.89733    -3.89733    -3.89733     0.00000     0.00000     0.00000
  external pressure =       -3.90 kB  Pullay stress =        0.00 kB
 VOLUME and BASIS-vectors are now :
 -----------------------------------------------------------------------------
  energy-cutoff  :      600.00
  volume of cell :       75.69
      direct lattice vectors                 reciprocal lattice vectors
    -2.664822758  2.664822758  2.664822758     0.000000000  0.187629740  0.187629740
     2.664822758 -2.664822758  2.664822758     0.187629740  0.000000000  0.187629740
     2.664822758  2.664822758 -2.664822758     0.187629740  0.187629740  0.000000000
  length of vectors
     4.615608410  4.615608410  4.615608410     0.265348522  0.265348522  0.265348522

VASP's OUTCAR for GeF4, relaxed in r2SCAN+rVV10
  FREE ENERGIE OF THE ION-ELECTRON SYSTEM (eV)
  ---------------------------------------------------
  free  energy   TOTEN  =       -37.30981114 eV
  energy  without entropy=      -37.30981114  energy(sigma->0) =      -37.30981114
  in kB      -3.79535    -3.79535    -3.79535    -0.00000    -0.00000    -0.00000
  external pressure =       -3.80 kB  Pullay stress =        0.00 kB
 VOLUME and BASIS-vectors are now :
 -----------------------------------------------------------------------------
  energy-cutoff  :      600.00
  volume of cell :       72.98
      direct lattice vectors                 reciprocal lattice vectors
    -2.632590515  2.632590515  2.632590515     0.000000000  0.189926993  0.189926993
     2.632590515 -2.632590515  2.632590515     0.189926993 -0.000000000  0.189926993
     2.632590515  2.632590515 -2.632590515     0.189926993  0.189926993 -0.000000000
  length of vectors
     4.559780528  4.559780528  4.559780528     0.268597329  0.268597329  0.268597329

VASP's OUTCAR for SiF4, relaxed in r2SCAN+D3(BJ)
  FREE ENERGIE OF THE ION-ELECTRON SYSTEM (eV)
  ---------------------------------------------------
  free  energy   TOTEN  =       -38.21479521 eV
  energy  without entropy=      -38.21479521  energy(sigma->0) =      -38.21479521
 Edisp (eV)   -0.16763
  in kB      -3.04165    -3.04165    -3.04165    -0.00000    -0.00000    -0.00000
  external pressure =       -3.04 kB  Pullay stress =        0.00 kB
 VOLUME and BASIS-vectors are now :
 -----------------------------------------------------------------------------
  energy-cutoff  :      600.00
  volume of cell :       74.20
      direct lattice vectors                 reciprocal lattice vectors
    -2.647178880  2.647178880  2.647178880    -0.000000000  0.188880322  0.188880322
     2.647178880 -2.647178880  2.647178880     0.188880322 -0.000000000  0.188880322
     2.647178880  2.647178880 -2.647178880     0.188880322  0.188880322 -0.000000000
  length of vectors
     4.585048317  4.585048317  4.585048317     0.267117113  0.267117113  0.267117113

VASP's OUTCAR for SiF4, relaxed in r2SCAN+D4
  FREE ENERGIE OF THE ION-ELECTRON SYSTEM (eV)
  ---------------------------------------------------
  free  energy   TOTEN  =       -38.24567548 eV
  energy  without entropy=      -38.24567548  energy(sigma->0) =      -38.24567548
  Edisp (eV):   -0.19951
  in kB      -3.04752    -3.04752    -3.04752    -0.00000    -0.00000    -0.00000
  external pressure =       -3.05 kB  Pullay stress =        0.00 kB
 VOLUME and BASIS-vectors are now :
 -----------------------------------------------------------------------------
  energy-cutoff  :      600.00
  volume of cell :       73.85
      direct lattice vectors                 reciprocal lattice vectors
    -2.643030799  2.643030799  2.643030799    -0.000000000  0.189176759  0.189176759
     2.643030799 -2.643030799  2.643030799     0.189176759 -0.000000000  0.189176759
     2.643030799  2.643030799 -2.643030799     0.189176759  0.189176759 -0.000000000
  length of vectors
     4.577863630  4.577863630  4.577863630     0.267536338  0.267536338  0.267536338

VASP's OUTCAR for SiF4, relaxed in r2SCAN+rVV10
  FREE ENERGIE OF THE ION-ELECTRON SYSTEM (eV)
  ---------------------------------------------------
  free  energy   TOTEN  =       -36.85610800 eV
  energy  without entropy=      -36.85610800  energy(sigma->0) =      -36.85610800
  in kB      -2.08726    -2.08726    -2.08726    -0.00000    -0.00000    -0.00000
  external pressure =       -2.09 kB  Pullay stress =        0.00 kB
 VOLUME and BASIS-vectors are now :
 -----------------------------------------------------------------------------
  energy-cutoff  :      600.00
  volume of cell :       70.94
      direct lattice vectors                 reciprocal lattice vectors
    -2.607787869  2.607787869  2.607787869    -0.000000000  0.191733387  0.191733387
     2.607787869 -2.607787869  2.607787869     0.191733387 -0.000000000  0.191733387
     2.607787869  2.607787869 -2.607787869     0.191733387  0.191733387 -0.000000000
  length of vectors
     4.516821085  4.516821085  4.516821085     0.271151956  0.271151956  0.271151956

VASP's OUTCAR for GeS2 (I4_1/acd), relaxed in r2SCAN+D3(BJ)
  FREE ENERGIE OF THE ION-ELECTRON SYSTEM (eV)
  ---------------------------------------------------
  free  energy   TOTEN  =      -502.64191303 eV
  energy  without entropy=     -502.64191303  energy(sigma->0) =     -502.64191303
 Edisp (eV)   -5.89857
  in kB      -0.76340    -0.76340    -0.82029     0.00000    -0.00000    -0.00000
  external pressure =       -0.78 kB  Pullay stress =        0.00 kB
 VOLUME and BASIS-vectors are now :
 -----------------------------------------------------------------------------
  energy-cutoff  :      600.00
  volume of cell :     1153.07
      direct lattice vectors                 reciprocal lattice vectors
   -11.059829731 -0.000000000 -0.000000000    -0.090417305 -0.000000000 -0.053041147
    -0.000000000 11.059829731  0.000000000     0.000000000  0.090417305 -0.053041147
     5.529914866 -5.529914866 -9.426643759     0.000000000  0.000000000 -0.106082295
  length of vectors
    11.059829731 11.059829731 12.248327616     0.104826773  0.104826773  0.106082295

VASP's OUTCAR for GeS2 (I4_1/acd), relaxed in r2SCAN+D4
  FREE ENERGIE OF THE ION-ELECTRON SYSTEM (eV)
  ---------------------------------------------------
  free  energy   TOTEN  =      -501.94337905 eV
  energy  without entropy=     -501.94337905  energy(sigma->0) =     -501.94337905
  Edisp (eV):   -5.13613
  in kB      -1.27061    -1.27061    -1.25673     0.00000    -0.00000    -0.00000
  external pressure =       -1.27 kB  Pullay stress =        0.00 kB
 VOLUME and BASIS-vectors are now :
 -----------------------------------------------------------------------------
  energy-cutoff  :      600.00
  volume of cell :     1166.73
      direct lattice vectors                 reciprocal lattice vectors
     0.000000000-11.131947367 -0.000000000    -0.000000000 -0.089831542  0.053105845
   -11.131947367  0.000000000 -0.000000000    -0.089831542 -0.000000000 -0.053105845
     5.565973683 -5.565973683 -9.415159512     0.000000000  0.000000000 -0.106211690
  length of vectors
    11.131947367 11.131947367 12.272137333     0.104354860  0.104354860  0.106211690

VASP's OUTCAR for GeS2 (I4_1/acd), relaxed in r2SCAN+rVV10
  FREE ENERGIE OF THE ION-ELECTRON SYSTEM (eV)
  ---------------------------------------------------
  free  energy   TOTEN  =      -484.47753433 eV
  energy  without entropy=     -484.47753433  energy(sigma->0) =     -484.47753433
  in kB      -0.83627    -0.83627    -0.83927     0.00000     0.00000    -0.00000
  external pressure =       -0.84 kB  Pullay stress =        0.00 kB
 VOLUME and BASIS-vectors are now :
 -----------------------------------------------------------------------------
  energy-cutoff  :      600.00
  volume of cell :     1146.69
      direct lattice vectors                 reciprocal lattice vectors
   -11.019288290 -0.000000000  0.000000000    -0.090749963 -0.000000000 -0.052945588
    -0.000000000 11.019288290 -0.000000000    -0.000000000  0.090749963 -0.052945588
     5.509644145 -5.509644145 -9.443657481    -0.000000000 -0.000000000 -0.105891176
  length of vectors
    11.019288290 11.019288290 12.243162329     0.105065651  0.105065651  0.105891176

VASP's OUTCAR for Se, relaxed in r2SCAN+D3(BJ)
  FREE ENERGIE OF THE ION-ELECTRON SYSTEM (eV)
  ---------------------------------------------------
  free  energy   TOTEN  =       -43.38246428 eV
  energy  without entropy=      -43.38246428  energy(sigma->0) =      -43.38246428
 Edisp (eV)   -0.45539
  in kB      -0.08805    -0.08805    -0.46929     0.00000    -0.00000     0.00000
  external pressure =       -0.22 kB  Pullay stress =        0.00 kB
 VOLUME and BASIS-vectors are now :
 -----------------------------------------------------------------------------
  energy-cutoff  :      600.00
  volume of cell :       81.12
      direct lattice vectors                 reciprocal lattice vectors
     4.319796338 -0.000000000  0.000000000     0.231492395  0.133652197 -0.000000000
    -2.159898169  3.741053368  0.000000000     0.000000000  0.267304393 -0.000000000
     0.000000000  0.000000000  5.019333641    -0.000000000 -0.000000000  0.199229633
  length of vectors
     4.319796338  4.319796338  5.019333641     0.267304393  0.267304393  0.199229633

VASP's OUTCAR for Se, relaxed in r2SCAN+D4
  FREE ENERGIE OF THE ION-ELECTRON SYSTEM (eV)
  ---------------------------------------------------
  free  energy   TOTEN  =       -43.31665922 eV
  energy  without entropy=      -43.31665922  energy(sigma->0) =      -43.31665922
  Edisp (eV):   -0.38346
  in kB      -0.08207    -0.08207    -0.24186    -0.00000    -0.00000     0.00000
  external pressure =       -0.14 kB  Pullay stress =        0.00 kB
 VOLUME and BASIS-vectors are now :
 -----------------------------------------------------------------------------
  energy-cutoff  :      600.00
  volume of cell :       82.32
      direct lattice vectors                 reciprocal lattice vectors
     4.355294289 -0.000000000  0.000000000     0.229605610  0.132562860 -0.000000000
    -2.177647145  3.771795495  0.000000000     0.000000000  0.265125721 -0.000000000
     0.000000000  0.000000000  5.011184367    -0.000000000 -0.000000000  0.199553624
  length of vectors
     4.355294289  4.355294289  5.011184367     0.265125721  0.265125721  0.199553624

VASP's OUTCAR for Se, relaxed in r2SCAN+rVV10
  FREE ENERGIE OF THE ION-ELECTRON SYSTEM (eV)
  ---------------------------------------------------
  free  energy   TOTEN  =       -42.49708903 eV
  energy  without entropy=      -42.49708903  energy(sigma->0) =      -42.49708903
  in kB       0.38676     0.38676     0.38429     0.00000     0.00000     0.00000
  external pressure =        0.39 kB  Pullay stress =        0.00 kB
 VOLUME and BASIS-vectors are now :
 -----------------------------------------------------------------------------
  energy-cutoff  :      600.00
  volume of cell :       80.79
      direct lattice vectors                 reciprocal lattice vectors
     4.304424844 -0.000000000  0.000000000     0.232319075  0.134129481 -0.000000000
    -2.152212422  3.727741263  0.000000000     0.000000000  0.268258961 -0.000000000
     0.000000000  0.000000000  5.035219328    -0.000000000 -0.000000000  0.198601081
  length of vectors
     4.304424844  4.304424844  5.035219328     0.268258961  0.268258961  0.198601081

VASP's OUTCAR for C, relaxed in r2SCAN+D3(BJ)
  FREE ENERGIE OF THE ION-ELECTRON SYSTEM (eV)
  ---------------------------------------------------
  free  energy   TOTEN  =       -40.16300904 eV
  energy  without entropy=      -40.16201688  energy(sigma->0) =      -40.16251296
 Edisp (eV)   -0.30519
  in kB      -1.27123    -1.27123    -2.86375     0.00000     0.00000    -0.00000
  external pressure =       -1.80 kB  Pullay stress =        0.00 kB
 VOLUME and BASIS-vectors are now :
 -----------------------------------------------------------------------------
  energy-cutoff  :      600.00
  volume of cell :       35.02
      direct lattice vectors                 reciprocal lattice vectors
     2.454851154 -0.000000000  0.000000000     0.407356673  0.235187485 -0.000000000
    -1.227425577  2.125963462  0.000000000     0.000000000  0.470374970 -0.000000000
     0.000000000  0.000000000  6.710050860    -0.000000000 -0.000000000  0.149030167
  length of vectors
     2.454851154  2.454851154  6.710050860     0.470374970  0.470374970  0.149030167

VASP's OUTCAR for C, relaxed in r2SCAN+D4
  FREE ENERGIE OF THE ION-ELECTRON SYSTEM (eV)
  ---------------------------------------------------
  free  energy   TOTEN  =       -40.16352525 eV
  energy  without entropy=      -40.16253261  energy(sigma->0) =      -40.16302893
  Edisp (eV):   -0.30585
  in kB      -1.70955    -1.70955    -2.06441     0.00000    -0.00000     0.00000
  external pressure =       -1.83 kB  Pullay stress =        0.00 kB
 VOLUME and BASIS-vectors are now :
 -----------------------------------------------------------------------------
  energy-cutoff  :      600.00
  volume of cell :       34.98
      direct lattice vectors                 reciprocal lattice vectors
     2.452647091 -0.000000000  0.000000000     0.407722743  0.235398836 -0.000000000
    -1.226323545  2.124054687  0.000000000     0.000000000  0.470797671 -0.000000000
     0.000000000  0.000000000  6.714595019    -0.000000000 -0.000000000  0.148929310
  length of vectors
     2.452647091  2.452647091  6.714595019     0.470797671  0.470797671  0.148929310

VASP's OUTCAR for C, relaxed in r2SCAN+rVV10
  FREE ENERGIE OF THE ION-ELECTRON SYSTEM (eV)
  ---------------------------------------------------
  free  energy   TOTEN  =       -39.49923052 eV
  energy  without entropy=      -39.49824082  energy(sigma->0) =      -39.49873567
  in kB      -2.94805    -2.94805    -6.24469    -0.00000    -0.00000     0.00000
  external pressure =       -4.05 kB  Pullay stress =        0.00 kB
 VOLUME and BASIS-vectors are now :
 -----------------------------------------------------------------------------
  energy-cutoff  :      600.00
  volume of cell :       34.96
      direct lattice vectors                 reciprocal lattice vectors
     2.455035812  0.000000000  0.000000000     0.407326034  0.235169795 -0.000000000
    -1.227517906  2.126123380  0.000000000     0.000000000  0.470339591  0.000000000
     0.000000000  0.000000000  6.697378557     0.000000000 -0.000000000  0.149312151
  length of vectors
     2.455035812  2.455035812  6.697378557     0.470339591  0.470339591  0.149312151

VASP's OUTCAR for N, relaxed in r2SCAN+D3(BJ)
  FREE ENERGIE OF THE ION-ELECTRON SYSTEM (eV)
  ---------------------------------------------------
  free  energy   TOTEN  =       -73.94662650 eV
  energy  without entropy=      -73.94662650  energy(sigma->0) =      -73.94662650
 Edisp (eV)   -0.24871
  in kB      -2.21308    -2.21308    -2.21308    -0.00000     0.00000    -0.00000
  external pressure =       -2.21 kB  Pullay stress =        0.00 kB
 VOLUME and BASIS-vectors are now :
 -----------------------------------------------------------------------------
  energy-cutoff  :      600.00
  volume of cell :      171.63
      direct lattice vectors                 reciprocal lattice vectors
     5.557313505 -0.000000000  0.000000000     0.179943060  0.000000000  0.000000000
     0.000000000  5.557313505  0.000000000     0.000000000  0.179943060 -0.000000000
     0.000000000  0.000000000  5.557313505    -0.000000000  0.000000000  0.179943060
  length of vectors
     5.557313505  5.557313505  5.557313505     0.179943060  0.179943060  0.179943060

VASP's OUTCAR for N, relaxed in r2SCAN+D4
  FREE ENERGIE OF THE ION-ELECTRON SYSTEM (eV)
  ---------------------------------------------------
  free  energy   TOTEN  =       -73.90146817 eV
  energy  without entropy=      -73.90146817  energy(sigma->0) =      -73.90146817
  Edisp (eV):   -0.19951
  in kB      -2.04670    -2.04670    -2.04670    -0.00000    -0.00000     0.00000
  external pressure =       -2.05 kB  Pullay stress =        0.00 kB
 VOLUME and BASIS-vectors are now :
 -----------------------------------------------------------------------------
  energy-cutoff  :      600.00
  volume of cell :      174.50
      direct lattice vectors                 reciprocal lattice vectors
     5.588066704 -0.000000000  0.000000000     0.178952767  0.000000000  0.000000000
     0.000000000  5.588066704  0.000000000     0.000000000  0.178952767 -0.000000000
     0.000000000  0.000000000  5.588066704    -0.000000000  0.000000000  0.178952767
  length of vectors
     5.588066704  5.588066704  5.588066704     0.178952767  0.178952767  0.178952767

VASP's OUTCAR for N, relaxed in r2SCAN+rVV10
  FREE ENERGIE OF THE ION-ELECTRON SYSTEM (eV)
  ---------------------------------------------------
  free  energy   TOTEN  =       -72.20094666 eV
  energy  without entropy=      -72.20094666  energy(sigma->0) =      -72.20094666
  in kB      -2.48925    -2.48925    -2.48925     0.00000     0.00000     0.00000
  external pressure =       -2.49 kB  Pullay stress =        0.00 kB
 VOLUME and BASIS-vectors are now :
 -----------------------------------------------------------------------------
  energy-cutoff  :      600.00
  volume of cell :      164.35
      direct lattice vectors                 reciprocal lattice vectors
     5.477646957  0.000000000  0.000000000     0.182560141  0.000000000  0.000000000
     0.000000000  5.477646957  0.000000000     0.000000000  0.182560141  0.000000000
     0.000000000  0.000000000  5.477646957     0.000000000  0.000000000  0.182560141
  length of vectors
     5.477646957  5.477646957  5.477646957     0.182560141  0.182560141  0.182560141

VASP's OUTCAR for N2 gas, relaxed in r2SCAN+D3(BJ)
  FREE ENERGIE OF THE ION-ELECTRON SYSTEM (eV)
  ---------------------------------------------------
  free  energy   TOTEN  =       -18.40192709 eV
  energy  without entropy=      -18.40192709  energy(sigma->0) =      -18.40192709
 Edisp (eV)   -0.00288
  in kB      -0.05950    -0.05936    -0.06456    -0.00127    -0.00200    -0.00215
  external pressure =       -0.06 kB  Pullay stress =        0.00 kB
 VOLUME and BASIS-vectors are now :
 -----------------------------------------------------------------------------
  energy-cutoff  :      600.00
  volume of cell :     1698.20
      direct lattice vectors                 reciprocal lattice vectors
    11.613060000 -0.000000000 -0.000000000     0.086109949 -0.000000000 -0.000000000
     0.000000000 11.961520000  0.000000000     0.000000000  0.083601415 -0.000000000
     0.000000000  0.000000000 12.225180000     0.000000000 -0.000000000  0.081798387
  length of vectors
    11.613060000 11.961520000 12.225180000     0.086109949  0.083601415  0.081798387

VASP's OUTCAR for N2 gas, relaxed in r2SCAN+D4
  FREE ENERGIE OF THE ION-ELECTRON SYSTEM (eV)
  ---------------------------------------------------
  free  energy   TOTEN  =       -18.40133878 eV
  energy  without entropy=      -18.40133878  energy(sigma->0) =      -18.40133878
  Edisp (eV):   -0.00229
  in kB      -0.05949    -0.05935    -0.06455    -0.00126    -0.00199    -0.00214
  external pressure =       -0.06 kB  Pullay stress =        0.00 kB
 VOLUME and BASIS-vectors are now :
 -----------------------------------------------------------------------------
  energy-cutoff  :      600.00
  volume of cell :     1698.20
      direct lattice vectors                 reciprocal lattice vectors
    11.613060000 -0.000000000 -0.000000000     0.086109949 -0.000000000 -0.000000000
     0.000000000 11.961520000  0.000000000     0.000000000  0.083601415 -0.000000000
     0.000000000  0.000000000 12.225180000     0.000000000 -0.000000000  0.081798387
  length of vectors
    11.613060000 11.961520000 12.225180000     0.086109949  0.083601415  0.081798387

VASP's OUTCAR for N2 gas, relaxed in r2SCAN+rVV10
  FREE ENERGIE OF THE ION-ELECTRON SYSTEM (eV)
  ---------------------------------------------------
  free  energy   TOTEN  =       -17.95789464 eV
  energy  without entropy=      -17.95789464  energy(sigma->0) =      -17.95789464
  in kB      -0.06270    -0.06341    -0.06802    -0.00662    -0.00754    -0.00724
  external pressure =       -0.06 kB  Pullay stress =        0.00 kB
 VOLUME and BASIS-vectors are now :
 -----------------------------------------------------------------------------
  energy-cutoff  :      600.00
  volume of cell :     1698.20
      direct lattice vectors                 reciprocal lattice vectors
    11.613060000 -0.000000000 -0.000000000     0.086109949 -0.000000000 -0.000000000
     0.000000000 11.961520000  0.000000000     0.000000000  0.083601415 -0.000000000
     0.000000000  0.000000000 12.225180000     0.000000000 -0.000000000  0.081798387
  length of vectors
    11.613060000 11.961520000 12.225180000     0.086109949  0.083601415  0.081798387

VASP's OUTCAR for SiF4 gas, relaxed in r2SCAN+D3(BJ)
  FREE ENERGIE OF THE ION-ELECTRON SYSTEM (eV)
  ---------------------------------------------------
  free  energy   TOTEN  =       -37.83259587 eV
  energy  without entropy=      -37.83259587  energy(sigma->0) =      -37.83259587
 Edisp (eV)   -0.01628
  in kB      -0.05299    -0.03649    -0.05939     0.00105    -0.00048     0.00193
  external pressure =       -0.05 kB  Pullay stress =        0.00 kB
 VOLUME and BASIS-vectors are now :
 -----------------------------------------------------------------------------
  energy-cutoff  :      600.00
  volume of cell :     2550.85
      direct lattice vectors                 reciprocal lattice vectors
    13.446910000  0.000000000 -0.000000000     0.074366527 -0.000000000 -0.000000000
     0.000000000 13.725350000  0.000000000    -0.000000000  0.072857887 -0.000000000
     0.000000000  0.000000000 13.820970000     0.000000000 -0.000000000  0.072353822
  length of vectors
    13.446910000 13.725350000 13.820970000     0.074366527  0.072857887  0.072353822

VASP's OUTCAR for SiF4 gas, relaxed in r2SCAN+D4
  FREE ENERGIE OF THE ION-ELECTRON SYSTEM (eV)
  ---------------------------------------------------
  free  energy   TOTEN  =       -37.83596675 eV
  energy  without entropy=      -37.83596675  energy(sigma->0) =      -37.83596675
  Edisp (eV):   -0.01967
  in kB      -0.05318    -0.03675    -0.05966     0.00089    -0.00046     0.00198
  external pressure =       -0.05 kB  Pullay stress =        0.00 kB
 VOLUME and BASIS-vectors are now :
 -----------------------------------------------------------------------------
  energy-cutoff  :      600.00
  volume of cell :     2550.85
      direct lattice vectors                 reciprocal lattice vectors
    13.446910000  0.000000000 -0.000000000     0.074366527 -0.000000000 -0.000000000
     0.000000000 13.725350000  0.000000000    -0.000000000  0.072857887 -0.000000000
     0.000000000  0.000000000 13.820970000     0.000000000 -0.000000000  0.072353822
  length of vectors
    13.446910000 13.725350000 13.820970000     0.074366527  0.072857887  0.072353822

VASP's OUTCAR for SiF4 gas, relaxed in r2SCAN+rVV10
  FREE ENERGIE OF THE ION-ELECTRON SYSTEM (eV)
  ---------------------------------------------------
  free  energy   TOTEN  =       -36.42359599 eV
  energy  without entropy=      -36.42359599  energy(sigma->0) =      -36.42359599
  in kB      -0.07096    -0.05196    -0.07614    -0.00043    -0.00102     0.00304
  external pressure =       -0.07 kB  Pullay stress =        0.00 kB
 VOLUME and BASIS-vectors are now :
 -----------------------------------------------------------------------------
  energy-cutoff  :      600.00
  volume of cell :     2550.85
      direct lattice vectors                 reciprocal lattice vectors
    13.446910000  0.000000000  0.000000000     0.074366527 -0.000000000 -0.000000000
     0.000000000 13.725350000  0.000000000    -0.000000000  0.072857887 -0.000000000
     0.000000000  0.000000000 13.820970000    -0.000000000 -0.000000000  0.072353822
  length of vectors
    13.446910000 13.725350000 13.820970000     0.074366527  0.072857887  0.072353822

VASP's OUTCAR for GeF4 gas, relaxed in r2SCAN+D3(BJ)
  FREE ENERGIE OF THE ION-ELECTRON SYSTEM (eV)
  ---------------------------------------------------
  free  energy   TOTEN  =       -38.51884967 eV
  energy  without entropy=      -38.51884967  energy(sigma->0) =      -38.51884967
 Edisp (eV)   -0.01618
  in kB      -0.06984    -0.03773    -0.09675    -0.00321     0.00308    -0.00406
  external pressure =       -0.07 kB  Pullay stress =        0.00 kB
 VOLUME and BASIS-vectors are now :
 -----------------------------------------------------------------------------
  energy-cutoff  :      600.00
  volume of cell :     2654.91
      direct lattice vectors                 reciprocal lattice vectors
    13.476560000  0.000000000  0.000000000     0.074202912 -0.000000000 -0.000000000
     0.000000000 13.906060000  0.000000000     0.000000000  0.071911095 -0.000000000
     0.000000000  0.000000000 14.166630000     0.000000000  0.000000000  0.070588418
  length of vectors
    13.476560000 13.906060000 14.166630000     0.074202912  0.071911095  0.070588418

VASP's OUTCAR for GeF4 gas, relaxed in r2SCAN+D4
  FREE ENERGIE OF THE ION-ELECTRON SYSTEM (eV)
  ---------------------------------------------------
  free  energy   TOTEN  =       -38.52237990 eV
  energy  without entropy=      -38.52237990  energy(sigma->0) =      -38.52237990
  Edisp (eV):   -0.01971
  in kB      -0.05511    -0.02308    -0.08174    -0.00317     0.00367    -0.00400
  external pressure =       -0.05 kB  Pullay stress =        0.00 kB
 VOLUME and BASIS-vectors are now :
 -----------------------------------------------------------------------------
  energy-cutoff  :      600.00
  volume of cell :     2654.91
      direct lattice vectors                 reciprocal lattice vectors
    13.476560000  0.000000000  0.000000000     0.074202912 -0.000000000 -0.000000000
     0.000000000 13.906060000  0.000000000     0.000000000  0.071911095 -0.000000000
     0.000000000  0.000000000 14.166630000     0.000000000  0.000000000  0.070588418
  length of vectors
    13.476560000 13.906060000 14.166630000     0.074202912  0.071911095  0.070588418

VASP's OUTCAR for GeF4 gas, relaxed in r2SCAN+rVV10
  FREE ENERGIE OF THE ION-ELECTRON SYSTEM (eV)
  ---------------------------------------------------
  free  energy   TOTEN  =       -36.74290687 eV
  energy  without entropy=      -36.74290687  energy(sigma->0) =      -36.74290687
  in kB      -0.06986    -0.03839    -0.09339    -0.00380     0.00163     0.00089
  external pressure =       -0.07 kB  Pullay stress =        0.00 kB
 VOLUME and BASIS-vectors are now :
 -----------------------------------------------------------------------------
  energy-cutoff  :      600.00
  volume of cell :     2654.91
      direct lattice vectors                 reciprocal lattice vectors
    13.476560000  0.000000000  0.000000000     0.074202912 -0.000000000 -0.000000000
     0.000000000 13.906060000  0.000000000     0.000000000  0.071911095 -0.000000000
     0.000000000  0.000000000 14.166630000     0.000000000  0.000000000  0.070588418
  length of vectors
    13.476560000 13.906060000 14.166630000     0.074202912  0.071911095  0.070588418

VASP's OUTCAR for GeS2 (Fdd2), relaxed in r2SCAN+D3(BJ)
  FREE ENERGIE OF THE ION-ELECTRON SYSTEM (eV)
  ---------------------------------------------------
  free  energy   TOTEN  =      -188.40397649 eV
  energy  without entropy=     -188.40397649  energy(sigma->0) =     -188.40397649
 Edisp (eV)   -2.06885
  in kB      -0.67197    -0.67081    -0.71499     0.00000     0.00000     0.00000
  external pressure =       -0.69 kB  Pullay stress =        0.00 kB
 VOLUME and BASIS-vectors are now :
 -----------------------------------------------------------------------------
  energy-cutoff  :      600.00
  volume of cell :      456.93
      direct lattice vectors                 reciprocal lattice vectors
     5.886751812 -0.000000000  3.444749188     0.084936484 -0.044379938  0.145148448
     5.886751812  0.000000000 -3.444749188     0.084936484  0.044379938 -0.145148448
     0.000000000 11.266351801  3.444749188     0.000000000  0.088759877  0.000000000
  length of vectors
     6.820567708  6.820567708 11.781213005     0.173930611  0.173930611  0.088759877

VASP's OUTCAR for GeS2 (Fdd2), relaxed in r2SCAN+D4
  FREE ENERGIE OF THE ION-ELECTRON SYSTEM (eV)
  ---------------------------------------------------
  free  energy   TOTEN  =      -188.16766109 eV
  energy  without entropy=     -188.16766109  energy(sigma->0) =     -188.16766109
  Edisp (eV):   -1.81455
  in kB      -1.01121    -0.89364    -0.86441     0.00000     0.00000     0.00000
  external pressure =       -0.92 kB  Pullay stress =        0.00 kB
 VOLUME and BASIS-vectors are now :
 -----------------------------------------------------------------------------
  energy-cutoff  :      600.00
  volume of cell :      461.14
      direct lattice vectors                 reciprocal lattice vectors
     5.890015583 -0.000000000  3.467816588     0.084889419 -0.044293490  0.144182943
     5.890015583  0.000000000 -3.467816588     0.084889419  0.044293490 -0.144182943
     0.000000000 11.288340552  3.467816588     0.000000000  0.088586980  0.000000000
  length of vectors
     6.835059287  6.835059287 11.808995906     0.173080466  0.173080466  0.088586980

VASP's OUTCAR for GeS2 (Fdd2), relaxed in r2SCAN+rVV10
  FREE ENERGIE OF THE ION-ELECTRON SYSTEM (eV)
  ---------------------------------------------------
  free  energy   TOTEN  =      -181.59563768 eV
  energy  without entropy=     -181.59563768  energy(sigma->0) =     -181.59563768
  in kB       0.58204     0.80882     0.52885     0.00000     0.00000     0.00000
  external pressure =        0.64 kB  Pullay stress =        0.00 kB
 VOLUME and BASIS-vectors are now :
 -----------------------------------------------------------------------------
  energy-cutoff  :      600.00
  volume of cell :      456.13
      direct lattice vectors                 reciprocal lattice vectors
     5.887942437  0.000000000  3.437392795     0.084919308 -0.044371319  0.145459082
     5.887942437 -0.000000000 -3.437392795     0.084919308  0.044371319 -0.145459082
     0.000000000 11.268540316  3.437392795    -0.000000000  0.088742639 -0.000000000
  length of vectors
     6.817883496  6.817883496 11.781157417     0.174179354  0.174179354  0.088742639

VASP's OUTCAR for Se8 gas, relaxed in r2SCAN+D3(BJ)
  FREE ENERGIE OF THE ION-ELECTRON SYSTEM (eV)
  ---------------------------------------------------
  free  energy   TOTEN  =      -114.18268153 eV
  energy  without entropy=     -114.18268153  energy(sigma->0) =     -114.18268153
 Edisp (eV)   -0.20910
  in kB      -0.01180    -0.01720    -0.00439    -0.00394    -0.00560     0.00324
  external pressure =       -0.01 kB  Pullay stress =        0.00 kB
 VOLUME and BASIS-vectors are now :
 -----------------------------------------------------------------------------
  energy-cutoff  :      600.00
  volume of cell :     3798.76
      direct lattice vectors                 reciprocal lattice vectors
    14.193250000  0.000000000  0.000000000     0.070456027 -0.000000000 -0.000000000
     0.000000000 16.204060000 -0.000000000    -0.000000000  0.061712929  0.000000000
     0.000000000 -0.000000000 16.517210000    -0.000000000  0.000000000  0.060542913
  length of vectors
    14.193250000 16.204060000 16.517210000     0.070456027  0.061712929  0.060542913

VASP's OUTCAR for Se8 gas, relaxed in r2SCAN+D4
  FREE ENERGIE OF THE ION-ELECTRON SYSTEM (eV)
  ---------------------------------------------------
  free  energy   TOTEN  =      -114.15676186 eV
  energy  without entropy=     -114.15676186  energy(sigma->0) =     -114.15676186
  Edisp (eV):   -0.18314
  in kB      -0.01097    -0.01781    -0.00491    -0.00397    -0.00562     0.00295
  external pressure =       -0.01 kB  Pullay stress =        0.00 kB
 VOLUME and BASIS-vectors are now :
 -----------------------------------------------------------------------------
  energy-cutoff  :      600.00
  volume of cell :     3798.76
      direct lattice vectors                 reciprocal lattice vectors
    14.193250000  0.000000000  0.000000000     0.070456027 -0.000000000 -0.000000000
     0.000000000 16.204060000 -0.000000000    -0.000000000  0.061712929  0.000000000
     0.000000000 -0.000000000 16.517210000    -0.000000000  0.000000000  0.060542913
  length of vectors
    14.193250000 16.204060000 16.517210000     0.070456027  0.061712929  0.060542913

VASP's OUTCAR for Se8 gas, relaxed in r2SCAN+rVV10
  FREE ENERGIE OF THE ION-ELECTRON SYSTEM (eV)
  ---------------------------------------------------
  free  energy   TOTEN  =      -111.83415828 eV
  energy  without entropy=     -111.83415828  energy(sigma->0) =     -111.83415828
  in kB      -0.00193    -0.02418    -0.02691    -0.00201     0.00183    -0.01036
  external pressure =       -0.02 kB  Pullay stress =        0.00 kB
 VOLUME and BASIS-vectors are now :
 -----------------------------------------------------------------------------
  energy-cutoff  :      600.00
  volume of cell :     3798.76
      direct lattice vectors                 reciprocal lattice vectors
    14.193250000  0.000000000  0.000000000     0.070456027 -0.000000000 -0.000000000
     0.000000000 16.204060000 -0.000000000    -0.000000000  0.061712929  0.000000000
     0.000000000 -0.000000000 16.517210000    -0.000000000  0.000000000  0.060542913
  length of vectors
    14.193250000 16.204060000 16.517210000     0.070456027  0.061712929  0.060542913
